# Thermal expansion and heat capacity: Cs6KTlZn6Au4Cl24, polymorph S18

The nominal charges in Cs6KTlZn6Au4Cl24 are Cs +1, K +1, Tl +1, Zn +2, Au +1 and Cl -1.

Thermal expansion and heat capacity of polymorph S18, from harmonic phonons in the learned potential
| At 300 K | Value | Error bar | The bar covers |
| --- | --- | --- | --- |
| Volume expansion, first order (10⁻⁶/K) | 119.7 | ±34.5 | supercell, mesh and strain; the two theories |
| Volume expansion, quasi-harmonic over volume (10⁻⁶/K) | 85.2 | ±34.6 | the two theories; the fit's range |
| Grüneisen parameter, αBV/Cv | 1.06 | ±0.31 | supercell, mesh and strain; the two theories |
| Cp (J/(K mol of atoms)) | 24.90 | ±0.65 | supercell, mesh and strain; the expansion's bar |
| Vibrational entropy (J/(K mol of atoms)) | 44.99 | ±0.10 | supercell, mesh and strain |
| Static bulk modulus (GPa) | 11.6 | ±0.1 | supercell, mesh and strain |
| Bulk modulus, quasi-harmonic over volume (GPa) | 11.5 | ±0.2 | the fit's range |
| Cp (J/(g K)) | 0.340 | ±0.009 | supercell, mesh and strain; the expansion's bar |
| Debye temperature of the hot limit, from the mean square frequency (K) | 312 | not calculated | nothing |

Linear expansion of S18 at 300 K, to first order (10⁻⁶/K)
| Run | Along a | Along b | Along c | Least principal value | Middle | Greatest |
| --- | --- | --- | --- | --- | --- | --- |
| Main | 29.0 | 71.7 | 32.7 | −7.2 | 32.6 | 94.3 |
| Repeated with other settings | 17.1 | 72.9 | 35.2 | 14.7 | 18.9 | 84.1 |

Against temperature
| T (K) | Volume expansion, first order (10⁻⁶/K) | Volume expansion, quasi-harmonic over volume (10⁻⁶/K) | Cp, first order (J/(g K)) | Bulk modulus, quasi-harmonic over volume (GPa) |
| --- | --- | --- | --- | --- |
| 100 | 105.6 | 90.1 | 0.253 | 11.3 |
| 200 | 116.8 | 92.0 | 0.317 | 11.4 |
| 300 | 119.7 | 85.2 | 0.340 | 11.5 |

Sources of the error bar on the first-order volume expansion of S18, added in quadrature
| Source | Arithmetic | Change (10⁻⁶/K) |
| --- | --- | --- |
| supercell, mesh and strain | 117.72 − 119.66 | −1.94 |
| the two theories | 85.19 − 119.66 | −34.47 |

Limits and warnings
No bar covers anharmonicity beyond the quasi-harmonic level or the functional's error.
With the force constants interpolated between the supercell's own wave vectors, S18 has imaginary modes down to 0.04i THz, which are left out of any sum that meets them. They may be artefacts of that interpolation.
In S18 42% of the rms force at 300 K isn't harmonic, so its values at that temperature and above are rough.
No separate long-range electric term is added to the phonons, so the splitting of longitudinal from transverse optical modes is missing at Γ and rough near it.
Values above room temperature assume that the phase survives.

Wall time and hardware
The relaxation and the phonons at rest, under strain and at each volume, with their tests, in the learned potential, for S18 (42 atoms in the cell): 13 s on one H100 and 20 CPU cores, both shared with up to five other calculations.


The quasi-harmonic bulk modulus rises on warming here, which is suspect. The scan over volume keeps the shape of least static
  energy at each volume, and not that of least free energy. In another structure, where that was tested by freeing all six
  strains, it had left the expansion above 300 K too low. So the quasi-harmonic values are rough, most of all when hot.